# Optical properties: Fr3Pd5, polymorph S128

Fr3Pd5 is treated as an alloy, with no charges.

Optical properties of Fr3Pd5 in polymorph S128
Structure: S128 (P1), 16 atoms
Method: independent electrons in r²SCAN+rVV10, with an assumed damping of 0.1 eV
Left out: excitons, local fields (not in the ±; a field response has them), transitions that need a phonon, spin–orbit coupling in the spectrum, bands over 20 eV up, off-diagonal parts between bands
Not in the ±: the smearing and the few k-points, which can lower or raise VASP's plasma energy, in other structures often by over 10%

Corrected below: the missing higher bands also put the plasma edges too high

VASP, squared plasma energy along x, y, z (eV²; no gap; filling smeared by 0.2 eV; no spin)
7×3×3: 6.946, 1.769, 28.882
7×4×3: 6.623, 1.855, 27.788
8×4×3: 9.560, 2.243, 25.832
mean: 7.710, 1.956, 27.501

Highest prominent peak of the loss function below 20 eV
6.8 eV: 0.75
at the end of that range it is higher, 1.10, so that peak isn't the main loss
the last 2 eV aren't reliable (no local fields, and the bands are running out)

Colour of reflected daylight (CIELAB)
L* 74, a* 1, b* 6

Values (of the mean spectrum of three close k-meshes; ± is their scatter, and at least the last digit; the count along a₃ wasn't varied)
Plasma energy of the free electrons, as a root mean square (eV): 3.52 ± 0.04
Least principal plasma energy (eV): 1.40 ± 0.09
Greatest principal plasma energy (eV): 5.24 ± 0.15
Plasma edge along x, where ε₁ first rises through zero (eV): 5.21 ± 0.30
Plasma edge along y, where ε₁ first rises through zero (eV): 0.44 ± 0.07
Plasma edge along z, where ε₁ first rises through zero (eV): 6.13 ± 0.01
Reflectance at 450 nm (%): 40.5 ± 1.8
Reflectance at 589 nm (%): 47.5 ± 1.7
Reflectance at 1550 nm (%): 65.1 ± 1.3


| Axis | First (eV) | Added to ε₁ at the new edge | With the higher bands (eV) | Lower by |
| --- | --- | --- | --- | --- |
| x | 5.21 | 0.177 | 4.88 | 6% |
| z | 6.13 | 0.180 | 5.96 | 3% |

Wall time and hardware
Rough PBE steps, only to start the orbitals (for the spectrum), in VASP at 600 eV, 16 atoms of S128 (P1), 43 k-points, 132 bands: 375 s on 16 CPU cores (AMD EPYC)
r²SCAN+rVV10, self-consistent (for the spectrum), in VASP at 600 eV, 16 atoms of S128 (P1), 43 k-points, 132 bands: 811 s on 16 CPU cores (AMD EPYC)
r²SCAN+rVV10, dielectric function at the held density (for the spectrum), in VASP at 600 eV, 16 atoms of S128 (P1), 32 k-points, 288 bands: 836 s on 16 CPU cores (AMD EPYC)
r²SCAN+rVV10, dielectric function at the held density (for the spectrum), in VASP at 600 eV, 16 atoms of S128 (P1), 43 k-points, 288 bands: 1243 s on 16 CPU cores (AMD EPYC)
r²SCAN+rVV10, dielectric function at the held density (for the spectrum), in VASP at 600 eV, 16 atoms of S128 (P1), 50 k-points, 288 bands: 1409 s on 16 CPU cores (AMD EPYC)

Further known sources of error: the limited number of empty bands.
